# Thermal conductivity of the lattice: Na15TaVSbO15, polymorph S8

The nominal charges in Na15TaVSbO15 are Na +1, Ta +5, V +5, Sb +5 and O -2.

Thermal conductivity of the lattice of polymorph S8, from three-phonon and isotope scattering in the learned potential (phono3py, relaxation times, with the terms between branches)
| T (K) | Mean over directions (W/(m K)) | Share from coherence between branches |
| --- | --- | --- |
| 100 | 4.69 | 3% |
| 200 | 2.15 | 16% |
| 300 | 1.65 | 29% |
| 600 | 1.22 | 51% |
| 900 | 1.08 | 63% |

At 300 K, in W/(m K)
| Mean | Error bar | Along a | Along b | Along c | Mean with 30 nm grains |
| --- | --- | --- | --- | --- | --- |
| 1.6 | ±0.3 | 1.94 | 1.45 | 1.36 | 1.25 |

Sources of the error bar of S8, added in quadrature
| Source | Arithmetic | Change (W/(m K)) |
| --- | --- | --- |
| Mesh, carried on to an endless one | (1.647 − 1.583)/(∛(150/80) − 1) | 0.275 |
| Range of the constants | 1.588 − 1.583 | 0.005 |

Diffusivity κ/C and effusivity √(κC) of S8, from the mean conductivity and the harmonic heat capacity
| T (K) | κ (W/(m K)) | C (MJ/(m³ K)) | Diffusivity (mm²/s) | Effusivity (W √s/(m² K)) |
| --- | --- | --- | --- | --- |
| 100 | 4.69 | 1.12 | 4.18 | 2300 |
| 300 | 1.65 | 2.55 | 0.646 | 2050 |
| 600 | 1.22 | 2.95 | 0.414 | 1900 |

The modes of S8 at 300 K, with medians weighted by the heat carried as particles
| Median frequency (THz) | Speed (km/s) | Lifetime (ps) | Mean free path (nm) |
| --- | --- | --- | --- |
| 1.6 | 2.91 | 5.0 | 16 |

Anharmonicity of S8
| T (K) | Width ÷ frequency, capped at 100%, mean by heat capacity | Heat capacity in overdamped modes | Anharmonic share of the rms force |
| --- | --- | --- | --- |
| 100 | 0.7% | 0.0% | 16% |
| 300 | 2.5% | 0.0% | 24% |
| 600 | 5.0% | 0.0% | 35% |

Limits and warnings
The bar is the mean's alone, and covers the mesh and the range of the third-order constants, but those constants weren't tested against DFT for S8. It doesn't cover the harmonic supercell's size, four-phonon scattering, the shift of frequencies with temperature or defects, which may matter more.
For Na in S8 42% of the rms force isn't harmonic at 600 K, so that element's motion is rough from there.
No separate long-range electric term is added to the phonons, so the splitting of longitudinal from transverse optical modes is missing at Γ and rough near it.
The values are for a perfect crystal, and assume that the phase survives at each temperature.

Wall time and hardware
The test of anharmonicity, the third-order constants and phono3py's three runs, in the learned potential, for S8 (33 atoms in the cell): 936 s on one H100 and 20 CPU cores, both shared with up to five other calculations.


The mesh misses the longest sound waves, which its part of the bar doesn't cover. In other structures that left the conductivity
  too low as a rule, most of all when cold.

